# Thermal expansion and heat capacity: Ti2Sn3S7O28, polymorph S9

The nominal charges in Ti2Sn3S7O28 are Ti +4, Sn +2, S +6 and O -2.

Thermal expansion and heat capacity of polymorph S9, from harmonic phonons in the learned potential
| At 300 K | Value | Error bar | The bar covers |
| --- | --- | --- | --- |
| Volume expansion, first order (10⁻⁶/K) | 49.5 | ±17.7 | supercell, mesh and strain; the two theories |
| Volume expansion, quasi-harmonic over volume (10⁻⁶/K) | 67.2 | ±19.6 | the two theories; the fit's range |
| Grüneisen parameter, αBV/Cv | 0.59 | ±0.21 | supercell, mesh and strain; the two theories |
| Cp (J/(K mol of atoms)) | 16.31 | ±0.12 | supercell, mesh and strain; the expansion's bar |
| Vibrational entropy (J/(K mol of atoms)) | 18.67 | ±0.01 | supercell, mesh and strain |
| Static bulk modulus (GPa) | 23.1 | ±0.1 | supercell, mesh and strain |
| Bulk modulus, quasi-harmonic over volume (GPa) | 16.9 | ±1.0 | the fit's range |
| Cp (J/(g K)) | 0.580 | ±0.004 | supercell, mesh and strain; the expansion's bar |
| Debye temperature of the hot limit, from the mean square frequency (K) | 1177 | not calculated | nothing |

Linear expansion of S9 at 300 K, to first order (10⁻⁶/K)
| Run | Along a | Along b | Along c | Least principal value | Middle | Greatest |
| --- | --- | --- | --- | --- | --- | --- |
| Main | 14.3 | 22.4 | 12.8 | 9.2 | 10.6 | 29.6 |
| Repeated with other settings | 15.4 | 22.1 | 11.8 | 8.8 | 10.9 | 29.6 |

Against temperature
| T (K) | Volume expansion, first order (10⁻⁶/K) | Volume expansion, quasi-harmonic over volume (10⁻⁶/K) | Cp, first order (J/(g K)) | Bulk modulus, quasi-harmonic over volume (GPa) |
| --- | --- | --- | --- | --- |
| 100 | 35.6 | 42.9 | 0.272 | 20.5 |
| 200 | 45.7 | 57.7 | 0.458 | 18.8 |
| 300 | 49.5 | 67.2 | 0.580 | 16.9 |
| 400 | 51.5 | 76.9 | 0.667 | 14.8 |
| 600 | 53.4 | 107.3 | 0.770 | 10.1 |
| 900 | 54.6 | none | 0.842 | none |

Sources of the error bar on the first-order volume expansion of S9, added in quadrature
| Source | Arithmetic | Change (10⁻⁶/K) |
| --- | --- | --- |
| supercell, mesh and strain | 49.27 − 49.49 | −0.22 |
| the two theories | 67.22 − 49.49 | 17.73 |

Limits and warnings
No bar covers anharmonicity beyond the quasi-harmonic level or the functional's error.
With the force constants interpolated between the supercell's own wave vectors, S9 has imaginary modes down to 0.22i THz, which are left out of any sum that meets them. At q = (−1/21, −2/21, −2/21) in the conventional cell's reciprocal axes, interpolation gives 0.22i THz, and a supercell that holds that wave vector gives 0.33 THz. So that mode is an artefact of the interpolation.
In S9 43% of the rms force at 600 K isn't harmonic, so its values at that temperature and above are rough.
No separate long-range electric term is added to the phonons, so the splitting of longitudinal from transverse optical modes is missing at Γ and rough near it.
Values above room temperature assume that the phase survives.

Wall time and hardware
The relaxation and the phonons at rest, under strain and at each volume, with their tests, in the learned potential, for S9 (40 atoms in the cell): 187 s on one H100 and 20 CPU cores, both shared with up to five other calculations.


The route over volume fits a parabola to the phonons' free energy and entropy. On the same volumes, other polynomials give:
| T (K) | Fit | Volume expansion (10⁻⁶/K) | Bulk modulus (GPa) |
| --- | --- | --- | --- |
| 600 | Parabola, as above | 107.3 | 10.1 |
| 600 | Cubic | 75.6 | 14.1 |
| 600 | Quartic | 57.2 | 19.3 |
So these quasi-harmonic values hang on the fit's order, which no bar covers. The higher orders also follow the noise more, so they
  don't replace the parabola's.